# A search for the easiest hydrolysis for S38: Ag4B2OF8

Its self-consistent runs, the preliminary ones and those for corrections included. Energies and band edges depend on the cutoff and k-points, and different programs and functionals share no zero
| Program | Functional | Cutoff (eV) | Cell | Å³/atom | k-points | Energy (eV) | Pressure (GPa) | Largest force (eV/Å) |
| --- | --- | --- | --- | --- | --- | --- | --- | --- |
| VASP | r2scan+rvv10 (spin) | 500 | Ag2F1 | 14.834 | 24 | −42.90805 |  | 0.1391 |
| VASP | r2scan+rvv10 | 600 | Ag2F1 | 14.563 | 28 | −42.88066 | 0.032 | 0.0129 |
| VASP | r2scan+rvv10 (spin) | 500 | Ag2F1 | 14.563 | 69 | −42.87838 |  | 0.0071 |
| VASP | r2scan+rvv10 | 500 | Ag2F1 | 14.563 | 69 | −42.87837 |  | 0.0102 |
| VASP | r2scan+rvv10 (spin) | 500 | Ag2F1 | 14.563 | 69 | −42.87837 |  | 0.0152 |
| VASP | r2scan+rvv10 (spin) | 500 | Ag4F2 | 14.563 | 92 | −85.75259 |  | 0.0108 |
| VASP | r2scan+rvv10 | 600 | Ag2F1 | 14.563 | 303 | −42.91054 | −0.033 | 0.0083 |
| VASP | r2scan+rvv10 (spin) | 500 | Ag4O4 | 13.552 | 18 | −99.57934 |  | 0.1103 |
| VASP | r2scan+rvv10 | 600 | Ag4O4 | 13.213 | 18 | −99.66034 | 0.028 | 0.0141 |
| VASP | r2scan+rvv10 | 600 | Ag4O4 | 13.213 | 82 | −99.67556 | 0.003 | 0.0161 |
| VASP | r2scan+rvv10 | 600 | Ag4O4 | 13.213 | 56 | −99.67621 | −0.004 | 0.0181 |
| VASP | r2scan+rvv10 (spin) | 500 | Ag4B4F16 | 11.825 | 10 | −209.75626 |  | 0.1112 |
| VASP | r2scan+rvv10 | 600 | Ag4B4F16 | 11.425 | 6 | −209.84286 | −0.030 | 0.0117 |
| VASP | r2scan+rvv10 | 600 | Ag4B4F16 | 11.425 | 24 | −209.84324 | −0.037 | 0.0128 |
| VASP | r2scan+rvv10 (spin) | 500 | Ag6B12O24 | 9.866 | 8 | −419.52337 |  | 0.3338 |
| VASP | r2scan+rvv10 (spin) | 600 | Ag6B12O24 | 9.762 | 8 | −419.65868 | 0.038 | 0.0097 |
| VASP | r2scan+rvv10 (spin) | 600 | Ag6B12O24 | 9.762 | 21 | −419.65899 | 0.009 | 0.0100 |
| VASP | r2scan+rvv10 | 500 | Ag6B12O24 | 9.762 | 8 | −418.48163 |  | 0.2066 |
| VASP | r2scan+rvv10 (spin) | 500 | Ag6B12O24 | 9.762 | 8 | −419.57639 |  | 0.0138 |
| VASP | r2scan+rvv10 (spin) | 500 | Ag6B12O24 | 9.762 | 8 | −419.55641 |  | 0.0181 |
| VASP | r2scan+rvv10 (spin) | 500 | Ag6B12O24 | 9.762 | 10 | −419.63341 |  | 0.0546 |
| VASP | r2scan+rvv10 (spin) | 600 | Ag6B12O24 | 9.762 | 12 | −419.71757 | −0.011 | 0.0532 |
| VASP | r2scan+rvv10 (spin) | 500 | Ag5F4 | 14.809 | 14 | −114.54464 |  | 0.1505 |
| VASP | r2scan+rvv10 | 600 | Ag5F4 | 14.059 | 25 | −114.72611 | 0.001 | 0.0154 |
| VASP | r2scan+rvv10 (spin) | 500 | Ag5F4 | 14.059 | 58 | −114.65051 |  | 0.0233 |
| VASP | r2scan+rvv10 | 500 | Ag5F4 | 14.059 | 58 | −114.65052 |  | 0.0190 |
| VASP | r2scan+rvv10 (spin) | 500 | Ag5F4 | 14.059 | 58 | −114.65051 |  | 0.0199 |
| VASP | r2scan+rvv10 (spin) | 500 | Ag5F4 | 14.059 | 58 | −114.65052 |  | 0.0220 |
| VASP | r2scan+rvv10 (spin) | 500 | Ag5F4 | 14.059 | 58 | −114.65053 |  | 0.0207 |
| VASP | r2scan+rvv10 (spin) | 500 | Ag10F8 | 14.059 | 62 | −229.32188 |  | 0.0285 |
| VASP | r2scan+rvv10 | 500 | Ag5F4 | 14.059 | 69 | −114.66126 |  | 0.0291 |
| VASP | r2scan+rvv10 (spin) | 500 | Ag5F4 | 14.059 | 58 | −114.65051 |  | 0.0213 |
| VASP | r2scan+rvv10 | 600 | Ag5F4 | 14.059 | 111 | −114.73231 | −0.037 | 0.0230 |
| VASP | r2scan+rvv10 (spin) | 500 | Ag12B12O12F24 | 11.989 | 6 | −581.14119 |  | 0.1477 |
| VASP | r2scan+rvv10 | 600 | Ag12B12O12F24 | 11.343 | 5 | −581.64852 | −0.110 | 0.0361 |
| VASP | r2scan+rvv10 | 600 | Ag12B12O12F24 | 11.343 | 13 | −581.65149 | −0.009 | 0.0353 |
| VASP | r2scan+rvv10 | 600 | O1H2 | 650.000 | 1 | −15.06425 | −0.002 | 0.0013 |
| VASP | r2scan+rvv10 | 600 | O1H2 | 650.000 | 1 | −15.06427 | −0.002 | 0.0012 |
| VASP | r2scan+rvv10 | 600 | F1H1 | 975.000 | 1 | −9.02222 | 0.001 | 0.0004 |
| VASP | r2scan+rvv10 (spin) | 500 | Ag2H2F4 | 11.060 | 12 | −67.23870 |  | 0.1127 |
| VASP | r2scan+rvv10 | 600 | Ag2H2F4 | 10.772 | 9 | −67.27461 | 0.076 | 0.0015 |
| VASP | r2scan+rvv10 | 600 | Ag2H2F4 | 10.772 | 30 | −67.27502 | 0.039 | 0.0026 |
| VASP | r2scan+rvv10 (spin) | 500 | B6H18O18 | 8.833 | 6 | −277.35683 |  | 0.1524 |
| VASP | r2scan+rvv10 | 600 | B6H18O18 | 8.691 | 4 | −277.49217 | −0.009 | 0.0217 |
| VASP | r2scan+rvv10 | 600 | B6H18O18 | 8.691 | 16 | −277.49271 | −0.142 | 0.0203 |
| VASP | r2scan+rvv10 (spin) | 500 | Ag4F3 | 14.844 | 19 | −90.63738 |  | 0.1154 |
| VASP | r2scan+rvv10 | 600 | Ag4F3 | 14.328 | 29 | −90.73773 | −0.023 | 0.0118 |
| VASP | r2scan+rvv10 (spin) | 500 | Ag4F3 | 14.328 | 69 | −90.68565 |  | 0.0167 |
| VASP | r2scan+rvv10 | 500 | Ag4F3 | 14.328 | 69 | −90.68565 |  | 0.0144 |
| VASP | r2scan+rvv10 (spin) | 500 | Ag4F3 | 14.328 | 69 | −90.68565 |  | 0.0153 |
| VASP | r2scan+rvv10 (spin) | 500 | Ag4F3 | 14.328 | 69 | −90.68565 |  | 0.0154 |
| VASP | r2scan+rvv10 (spin) | 500 | Ag4F3 | 14.328 | 69 | −90.68565 |  | 0.0148 |
| VASP | r2scan+rvv10 | 600 | Ag4F3 | 14.328 | 148 | −90.74473 | −0.061 | 0.0121 |
| VASP | r2scan+rvv10 (spin) | 500 | Ag8O8 | 13.452 | 6 | −199.15642 |  | 0.1391 |
| VASP | r2scan+rvv10 | 600 | Ag8O8 | 13.145 | 6 | −199.32235 | 0.069 | 0.0149 |
| VASP | r2scan+rvv10 | 600 | Ag8O8 | 13.145 | 24 | −199.31481 | 0.074 | 0.0135 |
| VASP | r2scan+rvv10 | 600 | Ag8O8 | 13.145 | 20 | −199.31522 | 0.069 | 0.0143 |
| VASP | r2scan+rvv10 (spin) | 500 | B4H12O12 | 8.907 | 14 | −184.90553 |  | 0.2215 |
| VASP | r2scan+rvv10 | 600 | B4H12O12 | 8.674 | 10 | −184.99639 | 0.008 | 0.0112 |
| VASP | r2scan+rvv10 | 600 | B4H12O12 | 8.674 | 51 | −184.99654 | −0.128 | 0.0110 |
